# A test for a moment under strain for F3-1: Ru5W3O20

Its self-consistent runs, the preliminary ones and those for corrections included. Energies and band edges depend on the cutoff and k-points, and different programs and functionals share no zero
| Program | Functional | Cutoff (eV) | Cell | Å³/atom | k-points | Energy (eV) | Pressure (GPa) | Largest force (eV/Å) |
| --- | --- | --- | --- | --- | --- | --- | --- | --- |
| Our DFT code | r2scan+rvv10 (spin) | 420 | Ru5W3O20 | 10.956 | 26 | −71987.62131 | −0.327 | 0.1751 |
| Our DFT code | r2scan+rvv10 (spin) | 420 | Ru5W3O20 | 10.956 | 26 | −71987.62129 | −0.321 | 0.1743 |
| Our DFT code | r2scan+rvv10 (spin) | 420 | Ru5W3O20 | 10.956 | 26 | −71987.38868 | −0.623 | 0.3784 |
| Our DFT code | r2scan+rvv10 (spin) | 420 | Ru5W3O20 | 10.956 | 26 | −71987.41441 | −0.070 | 0.4745 |
| Our DFT code | r2scan+rvv10 (spin) | 420 | Ru5W3O20 | 10.956 | 26 | −71987.62127 | −0.319 | 0.1733 |
| Our DFT code | r2scan+rvv10 (spin) | 420 | Ru5W3O20 | 10.956 | 26 | −71987.62131 | −0.327 | 0.1750 |
| Our DFT code | r2scan+rvv10 (spin) | 420 | Ru5W3O20 | 10.956 | 26 | −71987.38868 | −0.626 | 0.3801 |
| Our DFT code | r2scan+rvv10 (spin) | 420 | Ru5W3O20 | 10.956 | 37 | −71987.29120 | −0.588 | 0.6042 |
| Our DFT code | r2scan+rvv10 (spin) | 420 | Ru5W3O20 | 10.956 | 26 | −71987.41441 | −0.072 | 0.4738 |
| Our DFT code | r2scan+rvv10 (non-collinear) | 420 | Ru5W3O20 | 10.956 | 26 | −71987.62129 |  |  |
| Our DFT code | r2scan+rvv10 (non-collinear) | 420 | Ru5W3O20 | 10.956 | 26 | −71987.62130 |  |  |
| Our DFT code | r2scan+rvv10 (spin) | 420 | Ru5W3O20 | 10.956 | 37 | −71987.62131 | −0.328 | 0.1751 |
| Our DFT code | r2scan+rvv10 (non-collinear) | 420 | Ru5W3O20 | 10.956 | 26 | −71987.62128 |  |  |
